# A pull to the peak of the stress for S1: Se4Si3Cl4

Its self-consistent runs. A gap that is reported also takes in k-points off these meshes
| Program | Functional | Cutoff (eV) | Cell | Å³/atom | k-points | Energy (eV) | Band edges on its mesh (eV) | Pressure (GPa) | Largest force (eV/Å) |
| --- | --- | --- | --- | --- | --- | --- | --- | --- | --- |
| Our DFT code | r2scan+rvv10 | 500 | Si6Se8Cl8 | 27.841 | 16 | −56329.35515 | 3.0857 6.0697 | −0.061 | 0.0013 |
| Our DFT code | r2scan+rvv10 | 500 | Si6Se8Cl8 | 28.120 | 16 | −56329.35046 | 2.9641 5.9416 | −0.229 | 0.0006 |
| Our DFT code | r2scan+rvv10 | 500 | Si6Se8Cl8 | 28.120 | 16 | −56329.34841 | 2.9817 5.9750 | −0.168 | 0.0011 |
| Our DFT code | r2scan+rvv10 | 500 | Si6Se8Cl8 | 27.840 | 16 | −56329.35393 | 3.0853 6.0524 | −0.091 | 0.0005 |
| Our DFT code | r2scan+rvv10 | 500 | Si6Se8Cl8 | 27.840 | 16 | −56329.35272 | 3.0860 6.0708 | −0.063 | 0.0022 |
| Our DFT code | r2scan+rvv10 | 500 | Si6Se8Cl8 | 27.840 | 16 | −56329.35393 | 3.0865 6.0702 | −0.056 | 0.0005 |
| Our DFT code | r2scan+rvv10 | 500 | Si6Se8Cl8 | 27.687 | 16 | −56329.35833 | 3.1307 6.0952 | −0.043 | 0.0012 |
| Our DFT code | r2scan+rvv10 | 500 | Si6Se8Cl8 | 27.707 | 16 | −56329.35836 | 3.1240 6.0899 | −0.050 | 0.0010 |
| Our DFT code | r2scan+rvv10 | 500 | Si6Se8Cl8 | 27.616 | 16 | −56329.28839 | 3.2230 6.0805 | 0.089 | 0.0012 |
| Our DFT code | r2scan+rvv10 | 500 | Si6Se8Cl8 | 28.427 | 16 | −56329.31942 | 2.8804 5.8530 | −0.191 | 0.0009 |
| Our DFT code | r2scan+rvv10 | 500 | Si6Se8Cl8 | 28.349 | 16 | −56329.32022 | 2.9133 5.8726 | −0.174 | 0.0007 |
| Our DFT code | r2scan+rvv10 | 500 | Si6Se8Cl8 | 28.325 | 16 | −56329.32025 | 2.9232 5.8788 | −0.167 | 0.0007 |
| Our DFT code | r2scan+rvv10 | 500 | Si6Se8Cl8 | 29.126 | 16 | −56329.22517 | 2.6989 5.6181 | −0.218 | 0.0008 |
| Our DFT code | r2scan+rvv10 | 500 | Si6Se8Cl8 | 29.221 | 16 | −56329.22590 | 2.6585 5.5938 | −0.243 | 0.0005 |
| Our DFT code | r2scan+rvv10 | 500 | Si6Se8Cl8 | 29.221 | 16 | −56329.22594 | 2.6574 5.5936 | −0.244 | 0.0006 |
| Our DFT code | r2scan+rvv10 | 500 | Si6Se8Cl8 | 30.096 | 16 | −56329.11439 | 2.4140 5.3319 | −0.248 | 0.0009 |
| Our DFT code | r2scan+rvv10 | 500 | Si6Se8Cl8 | 30.119 | 16 | −56329.11496 | 2.4008 5.3278 | −0.254 | 0.0008 |
| Our DFT code | r2scan+rvv10 | 500 | Si6Se8Cl8 | 30.108 | 16 | −56329.11534 | 2.3994 5.3305 | −0.257 | 0.0005 |
| Our DFT code | r2scan+rvv10 | 500 | Si6Se8Cl8 | 30.082 | 16 | −56329.11555 | 2.4054 5.3375 | −0.254 | 0.0015 |
| Our DFT code | r2scan+rvv10 | 500 | Si6Se8Cl8 | 30.062 | 16 | −56329.11567 | 2.4102 5.3431 | −0.250 | 0.0007 |
| Our DFT code | r2scan+rvv10 | 500 | Si6Se8Cl8 | 30.867 | 16 | −56329.03876 | 2.1916 5.1135 | −0.243 | 0.0001 |
| Our DFT code | r2scan+rvv10 | 500 | Si6Se8Cl8 | 30.656 | 16 | −56329.07024 | 2.2387 5.1706 | −0.266 | 0.0004 |
| Our DFT code | r2scan+rvv10 | 500 | Si6Se8Cl8 | 30.416 | 16 | −56329.10170 | 2.2942 5.2381 | −0.276 | 0.0002 |
| Our DFT code | r2scan+rvv10 | 500 | Si6Se8Cl8 | 30.113 | 16 | −56329.12659 | 2.3728 5.3280 | −0.253 | 0.0005 |
| Our DFT code | r2scan+rvv10 | 500 | Si6Se8Cl8 | 29.784 | 16 | −56329.14235 | 2.4623 5.4316 | −0.199 | 0.0004 |
| Our DFT code | r2scan+rvv10 | 500 | Si6Se8Cl8 | 29.508 | 16 | −56329.15949 | 2.5443 5.5259 | −0.163 | 0.0002 |
| Our DFT code | r2scan+rvv10 | 500 | Si6Se8Cl8 | 29.155 | 16 | −56329.19915 | 2.6512 5.6340 | −0.178 | 0.0012 |
| Our DFT code | r2scan+rvv10 | 500 | Si6Se8Cl8 | 28.745 | 16 | −56329.24003 | 2.7806 5.7558 | −0.167 | 0.0006 |
| Our DFT code | r2scan+rvv10 | 500 | Si6Se8Cl8 | 28.275 | 16 | −56329.29356 | 2.9253 5.8988 | −0.136 | 0.0001 |
| Our DFT code | r2scan+rvv10 | 500 | Si6Se8Cl8 | 27.756 | 16 | −56329.32262 | 3.1035 6.0690 | −0.044 | 0.0018 |
| Our DFT code | r2scan+rvv10 | 500 | Si6Se8Cl8 | 27.695 | 16 | −56329.32799 | 3.1253 6.0946 | 0.001 | 0.0008 |
| Our DFT code | r2scan+rvv10 | 500 | Si6Se8Cl8 | 27.558 | 16 | −56329.32848 | 3.1780 6.1439 | 0.055 | 0.0007 |
| Our DFT code | r2scan+rvv10 | 500 | Si6Se8Cl8 | 27.580 | 16 | −56329.32855 | 3.1682 6.1345 | 0.043 | 0.0002 |
| Our DFT code | r2scan+rvv10 | 500 | Si6Se8Cl8 | 29.646 | 16 | −56329.17095 | 2.5309 5.4656 | −0.251 | 0.0004 |
| Our DFT code | r2scan+rvv10 | 500 | Si6Se8Cl8 | 29.649 | 16 | −56329.17097 | 2.5319 5.4643 | −0.252 | 0.0007 |
| Our DFT code | r2scan+rvv10 | 500 | Si6Se8Cl8 | 30.469 | 16 | −56329.07330 | 2.2994 5.2244 | −0.239 | 0.0003 |
| Our DFT code | r2scan+rvv10 | 500 | Si6Se8Cl8 | 30.278 | 16 | −56329.10373 | 2.3406 5.2756 | −0.257 | 0.0004 |
| Our DFT code | r2scan+rvv10 | 500 | Si6Se8Cl8 | 30.058 | 16 | −56329.13711 | 2.3912 5.3387 | −0.270 | 0.0005 |
| Our DFT code | r2scan+rvv10 | 500 | Si6Se8Cl8 | 29.769 | 16 | −56329.16498 | 2.4675 5.4258 | −0.251 | 0.0006 |
| Our DFT code | r2scan+rvv10 | 500 | Si6Se8Cl8 | 29.448 | 16 | −56329.18184 | 2.5562 5.5277 | −0.199 | 0.0016 |
| Our DFT code | r2scan+rvv10 | 500 | Si6Se8Cl8 | 29.274 | 16 | −56329.18948 | 2.6092 5.5890 | −0.161 | 0.0010 |
| Our DFT code | r2scan+rvv10 | 500 | Si6Se8Cl8 | 29.000 | 16 | −56329.21310 | 2.7015 5.6816 | −0.150 | 0.0002 |
| Our DFT code | r2scan+rvv10 | 500 | Si6Se8Cl8 | 28.684 | 16 | −56329.24540 | 2.8048 5.7801 | −0.150 | 0.0012 |
| Our DFT code | r2scan+rvv10 | 500 | Si6Se8Cl8 | 28.172 | 16 | −56329.26067 | 2.9786 5.9325 | −0.068 | 0.0005 |
| Our DFT code | r2scan+rvv10 | 500 | Si6Se8Cl8 | 28.191 | 16 | −56329.26143 | 2.9701 5.9215 | −0.074 | 0.0005 |
| Our DFT code | r2scan+rvv10 | 500 | Si6Se8Cl8 | 28.144 | 16 | −56329.26150 | 2.9854 5.9344 | −0.060 | 0.0010 |
| Our DFT code | r2scan+rvv10 | 500 | Si6Se8Cl8 | 28.117 | 16 | −56329.26162 | 2.9941 5.9416 | −0.055 | 0.0005 |
| Our DFT code | r2scan+rvv10 | 500 | Si6Se8Cl8 | 28.048 | 16 | −56329.26199 | 3.0165 5.9608 | −0.042 | 0.0003 |
| Our DFT code | r2scan+rvv10 | 500 | Si6Se8Cl8 | 29.436 | 16 | −56329.19871 | 2.5939 5.5283 | −0.250 | 0.0012 |
